# Carrier masses: LiLaYGe3Se9Cl, polymorph S14

The nominal charges in LiLaYGe3Se9Cl are Li +1, La +3, Y +3, Ge +4, Se -2 and Cl -1.

Band edges (VASP, r²SCAN without spin–orbit coupling; interpolated by BoltzTraP2)
| State | Share that it stands for at 300 K | k-points | Valence top (eV) | Conduction bottom (eV) | Gap (eV) | Fit's miss at held-out points (meV) |
| --- | --- | --- | --- | --- | --- | --- |
| S14 | 1.00 | 234 | 1.006 | 1.758 | 0.752 | 0.4 |

Effective masses at 300 K and a net doping of 10¹⁷ per cm³, in mₑ (BoltzTraP2; the conductivity mass is the harmonic mean of three perpendicular axes; k and [u v w], a lattice direction within 8°, refer to the cell that was run, which may be oblique and unlike the conventional one, and directions in round brackets are Cartesian in its frame; ± is the largest change with a tenth of the k-points left out)
| State | Carriers | Edge's character in the run that relaxed the cell | Edge at k | Valleys there, with spin | Band's width (eV) | Conductivity mass | Lightest | Heaviest | Density-of-states mass |
| --- | --- | --- | --- | --- | --- | --- | --- | --- | --- |
| S14 | holes | Se p 91% | (0.5, 0, 0) | 2 | 0.27 | 1.12 ± 0.01 | 0.38 along [0 0 1] | over 30 along [2 1 0] | 3.4 |
| S14 | electrons | Se p 40%, Ge s 30%, Se s 12% | (0, 0, 0) | 2 | 0.96 | 0.279 ± 0.002 | 0.15 along [0 0 1] | 1.0 along [1 1 0] | 0.34 |

The undoped crystal, with the gap for atoms at rest widened by 0.94 eV, as the dielectric-dependent hybrid of r²SCAN widens it
| State | T (K) | Gap (eV) | N_c (per cm³) | N_v (per cm³) | Carriers of each kind (per cm³) |
| --- | --- | --- | --- | --- | --- |
| S14 | 300 | 1.70 | 5.1×10¹⁸ | 1.6×10²⁰ | 1.6×10⁵ |
| S14 | 600 | 1.70 | 1.6×10¹⁹ | 3.0×10²⁰ | 5.3×10¹² |
| S14 | 900 | 1.70 | 3.4×10¹⁹ | 4.8×10²⁰ | 2.3×10¹⁵ |

The doped crystal at 300 K with one time between collisions (none for a conductivity mass over 3, and no Hall factor across an axis with such a mass)
| State | Carriers | Hall factor at 10¹⁷, for a field along the lightest, middle and heaviest axes |
| --- | --- | --- |
| S14 | electrons | 1.01, 1.01, 1.01 |

No mobility from the Boltzmann equation
For holes and electrons: It would need the static permittivity and the elastic constants of this cell from DFT.

Wall time and hardware
VASP, r²SCAN, the density and the bands at 234 k-points, with their fit; 64 atoms; 20822 s on 60 CPUs (AMD EPYC)
BoltzTraP2, four fits of the bands with their transport sums; 64 atoms; 33 s on 4 CPUs (Intel Xeon @ 2.80GHz)
BoltzTraP2, one fit with the sums for the Hall factor; 64 atoms; 9 s on 16 CPUs (Intel Xeon)
